# More states and competing phases in DFT: TiSi3PbSe9

DFT here is VASP in r²SCAN+rVV10.

S1, as DFT relaxed it:
P-1; a 6.132, b 14.588, c 16.724, α 84.3, β 88.5, γ 81.6
Ti 2i 0.261 0.204 0.950
Ti 2i 0.684 0.274 0.040
Si 2i 0.523 0.342 0.444
Si 2i 0.381 0.178 0.532
Si 2i 0.988 0.418 0.335
Si 2i 0.920 0.097 0.640
Si 2i 0.837 0.193 0.828
Si 2i 0.102 0.295 0.158
Pb 2i 0.516 0.496 0.176
Pb 2i 0.418 0.993 0.796
Se 2i 0.578 0.121 0.023
Se 2i 0.367 0.358 0.967
Se 2i 0.472 0.291 0.176
Se 2i 0.381 0.323 0.571
Se 2i 0.045 0.169 0.095
Se 2i 0.846 0.396 0.463
Se 2i 0.528 0.196 0.406
Se 2i 0.333 0.457 0.359
Se 2i 0.468 0.190 0.813
Se 2i 0.974 0.277 0.288
Se 2i 0.896 0.312 0.899
Se 2i 0.949 0.231 0.698
Se 2i 0.961 0.035 0.288
Se 2i 0.893 0.411 0.080
Se 2i 0.051 0.074 0.902
Se 2i 0.573 0.060 0.615
Se 2i 0.137 0.453 0.741
Se 2i 0.055 0.127 0.512
Ti has 6 Se at 2.42–2.77 Å; Si has 4 Se at 2.22–2.33 Å; Pb has 5 Se at 2.80–3.30 Å.

The relaxation of S1 on the coarser k-mesh, printed by the script:
step   energy/eV  volume/Å³  force/(eV/Å)  pressure/GPa  cycles
   1  -931.82891   1433.073        0.2179         1.068      11
   2  -931.90225   1459.365        0.2194         0.705      14
   3  -931.99568   1478.957        0.0457         -0.01      12
   4  -932.00324   1480.893        0.0199        -0.006      12
   5  -932.15729   1480.892        0.1139        -0.046      11
   6  -932.14831   1457.054        0.1168         0.232      11
   7  -932.17497   1472.899        0.0246         0.035      13

VASP's OSZICAR for S1, on the final 4×2×2 k-mesh:
       N       E                     dE             d eps       ncg     rms          rms(c)
DAV:   1    -0.933594129309E+03   -0.93359E+03   -0.10038E+01  9390   0.199E+01    0.772E+00
DAV:   2    -0.933668882985E+03   -0.74754E-01   -0.66877E+00  9735   0.193E+01    0.107E+01
DAV:   3    -0.932197630992E+03    0.14713E+01   -0.49999E+00  9645   0.170E+01    0.402E+00
DAV:   4    -0.932204891668E+03   -0.72607E-02   -0.58280E-01 10770   0.408E+00    0.244E+00
DAV:   5    -0.932198737876E+03    0.61538E-02   -0.29502E-01 10530   0.340E+00    0.108E+00
DAV:   6    -0.932176751214E+03    0.21987E-01   -0.15072E-01  9780   0.240E+00    0.762E-01
DAV:   7    -0.932175826715E+03    0.92450E-03   -0.32597E-02 10320   0.109E+00    0.326E-01
DAV:   8    -0.932174974516E+03    0.85220E-03   -0.48461E-03 10365   0.428E-01    0.118E-01
DAV:   9    -0.932175006545E+03   -0.32029E-04   -0.88438E-04 10215   0.924E-02    0.743E-02
DAV:  10    -0.932174962761E+03    0.43784E-04   -0.16586E-04  9870   0.550E-02    0.151E-02
DAV:  11    -0.932174965862E+03   -0.31009E-05   -0.43435E-05  6525   0.237E-02
   1 F= -.93217497E+03 E0= -.93217497E+03  d E =-.854391E-55

S2, as DFT relaxed it:
P-1; a 6.134, b 7.302, c 16.769, α 84.2, β 88.8, γ 81.5
Ti 2i 0.290 0.433 0.953
Si 2i 0.572 0.663 0.456
Si 2i 0.034 0.819 0.347
Si 2i 0.866 0.405 0.834
Pb 2i 0.547 0.000 0.190
Se 2i 0.606 0.262 0.027
Se 2i 0.505 0.595 0.182
Se 2i 0.429 0.628 0.582
Se 2i 0.078 0.354 0.096
Se 2i 0.897 0.769 0.474
Se 2i 0.380 0.896 0.371
Se 2i 0.016 0.543 0.296
Se 2i 0.907 0.081 0.273
Se 2i 0.922 0.833 0.091
Ti has 6 Se at 2.43–2.75 Å; Si has 4 Se at 2.22–2.32 Å; Pb has 5 Se at 2.81–3.25 Å.

The relaxation of S2 on the coarser k-mesh, printed by the script:
step   energy/eV  volume/Å³  force/(eV/Å)  pressure/GPa  cycles
   1      -465.9    716.574        0.2062         1.069      10
   2   -465.9372    730.986        0.2115         0.684      12
   3  -465.98296    739.212        0.0349         0.012      12

VASP's OSZICAR for S2, on the final 4×3×2 k-mesh:
       N       E                     dE             d eps       ncg     rms          rms(c)
DAV:   1    -0.466835034421E+03   -0.46684E+03   -0.48958E+00  5616   0.203E+01    0.511E+00
DAV:   2    -0.466791473154E+03    0.43561E-01   -0.34164E+00  5760   0.193E+01    0.713E+00
DAV:   3    -0.466073625552E+03    0.71785E+00   -0.10473E+00  5784   0.152E+01    0.274E+00
DAV:   4    -0.466052217993E+03    0.21408E-01   -0.23192E-01  6320   0.326E+00    0.129E+00
DAV:   5    -0.466067825669E+03   -0.15608E-01   -0.12109E-01  5760   0.124E+00    0.898E-01
DAV:   6    -0.466064323857E+03    0.35018E-02   -0.13480E-02  6192   0.980E-01    0.275E-01
DAV:   7    -0.466064300234E+03    0.23623E-04   -0.37605E-03  6328   0.266E-01    0.167E-01
DAV:   8    -0.466064262077E+03    0.38157E-04   -0.80258E-04  5952   0.127E-01    0.101E-01
DAV:   9    -0.466064200580E+03    0.61497E-04   -0.24255E-04  5504   0.882E-02    0.286E-02
DAV:  10    -0.466064187444E+03    0.13135E-04   -0.33354E-05  4192   0.624E-02    0.104E-02
DAV:  11    -0.466064187174E+03    0.27047E-06   -0.47991E-05  4200   0.404E-02
   1 F= -.46606419E+03 E0= -.46606419E+03  d E =-.693187E-57

S5, as DFT relaxed it:
Cm; a 18.643, b 3.637, c 11.479, α 90.0, β 104.7, γ 90.0
Ti 2a 0.883 0.000 0.217
Si 2a 0.607 0.000 0.654
Si 2a 0.770 0.000 0.684
Si 2a 0.512 0.000 0.102
Pb 2a 0.719 0.500 0.269
Se 2a 0.675 0.000 0.512
Se 2a 0.626 0.000 0.080
Se 2a 0.849 0.500 0.700
Se 2a 0.528 0.500 0.637
Se 2a 0.847 0.000 0.396
Se 2a 0.803 0.500 0.098
Se 2a 0.702 0.000 0.823
Se 2a 0.991 0.500 0.289
Se 2a 0.943 0.000 0.003
Ti has 5 Se at 2.32–2.68 Å; Si has 4 Se at 2.19–2.35 Å; Pb has 5 Se at 2.80–3.06 Å.

The relaxation of S5 on the coarser k-mesh, printed by the script:
step   energy/eV  volume/Å³  force/(eV/Å)  pressure/GPa  cycles
   1  -232.85118    367.662        0.3047         1.025      12
   2  -232.86452    375.055        0.3034         0.619      12
   3  -232.88656    376.562        0.0351         0.042      11
   4  -232.88697    376.495        0.0062         0.036      11

VASP's OSZICAR for S5, on the final 7×3×2 k-mesh:
       N       E                     dE             d eps       ncg     rms          rms(c)
DAV:   1    -0.235334041074E+03   -0.23533E+03   -0.63355E+00  4816   0.381E+01    0.775E+00
DAV:   2    -0.234080501594E+03    0.12535E+01   -0.45862E+00  4880   0.293E+01    0.109E+01
DAV:   3    -0.233122968351E+03    0.95753E+00   -0.90547E+00  5000   0.367E+01    0.363E+00
DAV:   4    -0.232916877619E+03    0.20609E+00   -0.88873E-01  4616   0.690E+00    0.109E+00
DAV:   5    -0.232944790047E+03   -0.27912E-01   -0.13129E-01  4024   0.151E+00    0.111E+00
DAV:   6    -0.232921800839E+03    0.22989E-01   -0.68938E-02  5142   0.336E+00    0.384E-01
DAV:   7    -0.232922176289E+03   -0.37545E-03   -0.12801E-02  4646   0.721E-01    0.203E-01
DAV:   8    -0.232921097708E+03    0.10786E-02   -0.61680E-03  4900   0.610E-01    0.438E-02
DAV:   9    -0.232921143614E+03   -0.45906E-04   -0.89369E-04  4214   0.119E-01    0.337E-02
DAV:  10    -0.232921125159E+03    0.18455E-04   -0.93306E-05  4982   0.927E-02    0.131E-02
DAV:  11    -0.232921122594E+03    0.25649E-05   -0.27653E-05  3936   0.330E-02
   1 F= -.23292112E+03 E0= -.23292112E+03  d E =-.506106E-20

S10, as DFT relaxed it:
P1; a 6.142, b 14.687, c 16.633, α 83.6, β 87.5, γ 85.8
Ti 0.683 0.698 0.454
Ti 0.106 0.774 0.543
Ti 0.889 0.228 0.462
Ti 0.306 0.309 0.550
Si 0.953 0.848 0.943
Si 0.781 0.683 0.031
Si 0.433 0.923 0.834
Si 0.305 0.598 0.139
Si 0.252 0.687 0.332
Si 0.525 0.801 0.658
Si 0.210 0.319 0.973
Si 0.035 0.155 0.060
Si 0.683 0.404 0.862
Si 0.554 0.078 0.169
Si 0.464 0.199 0.346
Si 0.722 0.317 0.671
Pb 0.981 0.002 0.673
Pb 0.772 0.489 0.294
Pb 0.082 0.523 0.716
Pb 0.004 0.000 0.331
Se 0.975 0.619 0.535
Se 0.809 0.850 0.464
Se 0.891 0.799 0.676
Se 0.804 0.826 0.071
Se 0.445 0.674 0.601
Se 0.282 0.902 0.962
Se 0.933 0.705 0.903
Se 0.783 0.962 0.857
Se 0.886 0.680 0.319
Se 0.388 0.784 0.789
Se 0.335 0.804 0.400
Se 0.371 0.726 0.201
Se 0.613 0.535 0.782
Se 0.337 0.912 0.575
Se 0.446 0.571 0.407
Se 0.951 0.565 0.113
Se 0.649 0.952 0.249
Se 0.448 0.634 0.011
Se 0.177 0.153 0.545
Se 0.011 0.381 0.468
Se 0.086 0.333 0.684
Se 0.056 0.297 0.100
Se 0.648 0.198 0.604
Se 0.537 0.374 0.990
Se 0.187 0.176 0.932
Se 0.032 0.438 0.894
Se 0.098 0.200 0.328
Se 0.614 0.276 0.803
Se 0.542 0.326 0.404
Se 0.601 0.217 0.215
Se 0.339 0.050 0.754
Se 0.530 0.432 0.596
Se 0.651 0.090 0.429
Se 0.204 0.040 0.146
Se 0.387 0.464 0.210
Se 0.706 0.101 0.041
Ti has 6 Se at 2.41–2.78 Å; Si has 4 Se at 2.21–2.33 Å; Pb has 4 or 5 Se at 2.80–3.26 Å.

The relaxation of S10 on the coarser k-mesh, printed by the script:
step   energy/eV  volume/Å³  force/(eV/Å)  pressure/GPa  cycles
   1  -931.66672   1447.644         0.228         1.044      14
   2  -931.74375   1476.774        0.2252          0.62      14
   3  -931.83448   1490.144        0.0809         0.086      14
   4  -931.84554    1494.58        0.0636        -0.023      13
   5   -931.8502    1495.09        0.0409         -0.01      12
   6  -931.85385   1494.716        0.0217         0.022      12
   7   -931.9896   1494.716        0.1192        -0.013      13
   8   -931.9696   1465.003         0.123          0.35      11
   9  -932.00928   1486.528        0.0452         0.044      13
  10    -932.012   1486.047        0.0198         0.035      12

VASP's OSZICAR for S10, on the final 4×2×2 k-mesh:
       N       E                     dE             d eps       ncg     rms          rms(c)
DAV:   1    -0.937198165301E+03   -0.93720E+03   -0.18617E+01  9840   0.328E+01    0.120E+01
DAV:   2    -0.936030875930E+03    0.11673E+01   -0.16478E+01 10095   0.307E+01    0.181E+01
DAV:   3    -0.932535587863E+03    0.34953E+01   -0.22193E+01  9375   0.342E+01    0.644E+00
DAV:   4    -0.932367105061E+03    0.16848E+00   -0.17424E+00 10095   0.390E+00    0.517E+00
DAV:   5    -0.931977421501E+03    0.38968E+00   -0.48514E-01 10695   0.489E+00    0.187E+00
DAV:   6    -0.932041377468E+03   -0.63956E-01   -0.37853E-01 10935   0.256E+00    0.142E+00
DAV:   7    -0.932017251083E+03    0.24126E-01   -0.57897E-02 10530   0.158E+00    0.692E-01
DAV:   8    -0.932011707343E+03    0.55437E-02   -0.29712E-02 10110   0.103E+00    0.162E-01
DAV:   9    -0.932012385409E+03   -0.67807E-03   -0.70205E-03 10155   0.425E-01    0.161E-01
DAV:  10    -0.932012081892E+03    0.30352E-03   -0.12687E-03 10635   0.213E-01    0.917E-02
DAV:  11    -0.932011986440E+03    0.95453E-04   -0.51226E-04 10305   0.139E-01    0.163E-02
DAV:  12    -0.932011998212E+03   -0.11773E-04   -0.11046E-04  9375   0.328E-02
   1 F= -.93201200E+03 E0= -.93201200E+03  d E =-.614700E-53

S12, as DFT relaxed it:
P1; a 6.163, b 14.774, c 16.724, α 95.0, β 93.1, γ 99.0
Ti 0.712 0.794 0.947
Ti 0.260 0.712 0.036
Ti 0.736 0.289 0.958
Ti 0.292 0.204 0.047
Si 0.342 0.663 0.448
Si 0.607 0.828 0.533
Si 0.817 0.583 0.339
Si 0.133 0.909 0.641
Si 0.150 0.811 0.829
Si 0.817 0.691 0.155
Si 0.421 0.174 0.463
Si 0.522 0.347 0.553
Si 0.884 0.091 0.356
Si 0.082 0.421 0.664
Si 0.160 0.308 0.841
Si 0.851 0.185 0.166
Pb 0.229 0.493 0.187
Pb 0.736 0.011 0.797
Pb 0.264 0.985 0.196
Pb 0.668 0.504 0.805
Se 0.463 0.867 0.027
Se 0.510 0.637 0.957
Se 0.452 0.690 0.170
Se 0.500 0.686 0.576
Se 0.970 0.815 0.092
Se 0.449 0.547 0.367
Se 0.444 0.805 0.405
Se 0.982 0.611 0.466
Se 0.516 0.815 0.813
Se 0.957 0.716 0.286
Se 0.002 0.690 0.895
Se 0.003 0.778 0.699
Se 0.892 0.956 0.287
Se 0.946 0.579 0.076
Se 0.022 0.925 0.906
Se 0.503 0.945 0.614
Se 0.748 0.468 0.627
Se 0.966 0.877 0.513
Se 0.488 0.360 0.039
Se 0.530 0.131 0.964
Se 0.485 0.181 0.182
Se 0.533 0.206 0.598
Se 0.993 0.305 0.098
Se 0.056 0.133 0.481
Se 0.571 0.312 0.420
Se 0.518 0.054 0.386
Se 0.528 0.312 0.824
Se 0.007 0.220 0.294
Se 0.022 0.183 0.903
Se 0.015 0.279 0.711
Se 0.827 0.453 0.262
Se 0.977 0.071 0.088
Se 0.036 0.419 0.920
Se 0.239 0.539 0.748
Se 0.124 0.042 0.713
Se 0.198 0.401 0.538
Ti has 6 Se at 2.39–2.82 Å; Si has 4 Se at 2.21–2.35 Å; Pb has 4 to 6 Se at 2.82–3.37 Å.

The relaxation of S12 on the coarser k-mesh, printed by the script:
step   energy/eV  volume/Å³  force/(eV/Å)  pressure/GPa  cycles
   1  -931.64234   1457.606        0.2219         1.012      12
   2  -931.72181   1486.944         0.221         0.584      14
   3  -931.80711   1499.361        0.0507         0.109      13
   4  -931.81388   1504.178        0.0233         0.008      13
   5  -931.94377   1504.178        0.0974        -0.027      13
   6  -931.92849   1474.284        0.0969         0.365      11
   7   -931.9657   1494.894         0.028         0.026      14

VASP's OSZICAR for S12, on the final 4×2×2 k-mesh:
       N       E                     dE             d eps       ncg     rms          rms(c)
DAV:   1    -0.933360053144E+03   -0.93336E+03   -0.99397E+00  9315   0.198E+01    0.745E+00
DAV:   2    -0.933284560051E+03    0.75493E-01   -0.57381E+00  9405   0.182E+01    0.102E+01
DAV:   3    -0.932017667599E+03    0.12669E+01   -0.49791E+00  9615   0.164E+01    0.405E+00
DAV:   4    -0.931989842851E+03    0.27825E-01   -0.55093E-01 10830   0.389E+00    0.250E+00
DAV:   5    -0.931988589477E+03    0.12534E-02   -0.26908E-01 10695   0.349E+00    0.113E+00
DAV:   6    -0.931968162792E+03    0.20427E-01   -0.15861E-01  9690   0.249E+00    0.766E-01
DAV:   7    -0.931967119521E+03    0.10433E-02   -0.31206E-02 10095   0.112E+00    0.334E-01
DAV:   8    -0.931966222088E+03    0.89743E-03   -0.73002E-03 10335   0.467E-01    0.181E-01
DAV:   9    -0.931965697842E+03    0.52425E-03   -0.18199E-03 11160   0.256E-01    0.768E-02
DAV:  10    -0.931965721145E+03   -0.23303E-04   -0.83491E-04 10080   0.902E-02    0.420E-02
DAV:  11    -0.931965697660E+03    0.23485E-04   -0.80467E-05  7545   0.727E-02    0.246E-02
DAV:  12    -0.931965695698E+03    0.19620E-05   -0.91888E-05  7410   0.448E-02
   1 F= -.93196570E+03 E0= -.93196570E+03  d E =-.260828E-72

S20, as DFT relaxed it:
P1; a 6.172, b 14.527, c 16.701, α 83.8, β 88.3, γ 82.0
Ti 0.269 0.203 0.947
Ti 0.691 0.274 0.037
Ti 0.310 0.739 0.966
Ti 0.745 0.795 0.048
Si 0.526 0.341 0.441
Si 0.382 0.177 0.531
Si 0.995 0.416 0.333
Si 0.919 0.097 0.638
Si 0.842 0.192 0.826
Si 0.110 0.296 0.155
Si 0.608 0.818 0.466
Si 0.476 0.650 0.554
Si 0.071 0.900 0.361
Si 0.007 0.579 0.663
Si 0.083 0.713 0.830
Si 0.165 0.804 0.174
Pb 0.527 0.498 0.170
Pb 0.412 0.985 0.794
Pb 0.580 0.002 0.203
Pb 0.502 0.518 0.827
Se 0.583 0.122 0.023
Se 0.380 0.357 0.961
Se 0.477 0.294 0.173
Se 0.383 0.323 0.569
Se 0.052 0.170 0.092
Se 0.849 0.395 0.460
Se 0.530 0.195 0.404
Se 0.337 0.457 0.355
Se 0.477 0.185 0.813
Se 0.980 0.275 0.285
Se 0.906 0.312 0.896
Se 0.953 0.230 0.696
Se 0.952 0.033 0.288
Se 0.902 0.412 0.076
Se 0.057 0.073 0.900
Se 0.574 0.059 0.614
Se 0.157 0.459 0.745
Se 0.057 0.127 0.510
Se 0.103 0.686 0.101
Se 0.425 0.888 0.984
Se 0.533 0.803 0.188
Se 0.453 0.798 0.592
Se 0.942 0.833 0.904
Se 0.930 0.870 0.488
Se 0.619 0.672 0.427
Se 0.416 0.938 0.385
Se 0.637 0.645 0.023
Se 0.047 0.765 0.303
Se 0.441 0.738 0.817
Se 0.934 0.726 0.706
Se 0.867 0.546 0.257
Se 0.950 0.924 0.099
Se 0.122 0.588 0.922
Se 0.670 0.534 0.639
Se 0.039 0.962 0.708
Se 0.153 0.597 0.536
Ti has 6 Se at 2.42–2.80 Å; Si has 4 Se at 2.21–2.33 Å; Pb has 5 Se at 2.79–3.33 Å.

The relaxation of S20 on the coarser k-mesh, printed by the script:
step   energy/eV  volume/Å³  force/(eV/Å)  pressure/GPa  cycles
   1  -931.39822   1436.581        0.2357         1.058      13
   2   -931.4692   1465.299        0.2311         0.662      13
   3   -931.5627   1480.395        0.0616             0      13
   4  -931.56658   1480.954        0.0704        -0.006      13
   5  -931.57188   1480.567        0.0252         0.034      12
   6  -931.73067   1480.567        0.1275        -0.011      12
   7  -931.71177   1452.925        0.1306         0.339      12
   8  -931.74688   1474.218        0.0209         0.027      14

VASP's OSZICAR for S20, on the final 4×2×2 k-mesh:
       N       E                     dE             d eps       ncg     rms          rms(c)
DAV:   1    -0.933328996340E+03   -0.93333E+03   -0.10228E+01  9420   0.209E+01    0.789E+00
DAV:   2    -0.933347102219E+03   -0.18106E-01   -0.68204E+00  9555   0.199E+01    0.112E+01
DAV:   3    -0.931787690865E+03    0.15594E+01   -0.62910E+00  9705   0.183E+01    0.413E+00
DAV:   4    -0.931775200534E+03    0.12490E-01   -0.61992E-01 10740   0.410E+00    0.262E+00
DAV:   5    -0.931766259615E+03    0.89409E-02   -0.28610E-01 10770   0.361E+00    0.109E+00
DAV:   6    -0.931749975891E+03    0.16284E-01   -0.16810E-01  9735   0.241E+00    0.785E-01
DAV:   7    -0.931747868692E+03    0.21072E-02   -0.31671E-02 10155   0.110E+00    0.281E-01
DAV:   8    -0.931747689297E+03    0.17940E-03   -0.61787E-03 10800   0.425E-01    0.218E-01
DAV:   9    -0.931746901473E+03    0.78782E-03   -0.18230E-03 10890   0.285E-01    0.825E-02
DAV:  10    -0.931746909508E+03   -0.80344E-05   -0.84943E-04 10065   0.109E-01    0.438E-02
DAV:  11    -0.931746873630E+03    0.35878E-04   -0.10699E-04  7800   0.873E-02    0.329E-02
DAV:  12    -0.931746879214E+03   -0.55846E-05   -0.10712E-04  7815   0.419E-02
   1 F= -.93174688E+03 E0= -.93174688E+03  d E =-.222763E-46

S27, as DFT relaxed it:
P1; a 3.639, b 9.602, c 11.313, α 97.9, β 99.0, γ 100.8
Ti 0.738 0.233 0.786
Si 0.648 0.513 0.316
Si 0.820 0.831 0.347
Si 0.154 0.960 0.893
Pb 0.372 0.558 0.726
Se 0.693 0.319 0.604
Se 0.818 0.683 0.490
Se 0.405 0.986 0.363
Se 0.100 0.031 0.708
Se 0.766 0.084 0.996
Se 0.048 0.731 0.909
Se 0.369 0.381 0.907
Se 0.651 0.661 0.176
Se 0.064 0.358 0.300
Ti has 5 Se at 2.32–2.67 Å; Si has 4 Se at 2.19–2.35 Å; Pb has 5 Se at 2.83–3.03 Å.

The relaxation of S27 on the coarser k-mesh, printed by the script:
step   energy/eV  volume/Å³  force/(eV/Å)  pressure/GPa  cycles
   1   -232.7466    374.341        0.3039         0.985      13
   2  -232.75815    381.864        0.3028          0.59      13
   3   -232.7814    382.599          0.04         0.031      11
   4  -232.78317     382.19        0.0132         0.018      11
   5  -232.78578    381.296        0.0281         0.016      11
   6  -232.79318      379.8        0.0596         0.031      10
   7  -232.80479    378.193        0.1017         0.069      10
   8  -232.81354    376.387        0.1559         0.155      10
   9  -232.82245    376.489        0.1826         0.166      11
  10  -232.84695    377.441        0.1063         0.123      10
  11  -232.86044    378.804        0.0936         0.078      10
  12  -232.86181     377.51        0.0534         0.132      10
  13  -232.86633    378.116        0.0293         0.012      10
  14  -232.86713    377.755        0.0166         0.044      11

VASP's OSZICAR for S27, on the final 7×3×2 k-mesh:
       N       E                     dE             d eps       ncg     rms          rms(c)
DAV:   1    -0.235357513149E+03   -0.23536E+03   -0.62531E+00  4848   0.384E+01    0.780E+00
DAV:   2    -0.234084638251E+03    0.12729E+01   -0.46843E+00  4912   0.292E+01    0.111E+01
DAV:   3    -0.233115565110E+03    0.96907E+00   -0.95684E+00  5024   0.374E+01    0.369E+00
DAV:   4    -0.232900151515E+03    0.21541E+00   -0.89764E-01  4608   0.678E+00    0.116E+00
DAV:   5    -0.232926024750E+03   -0.25873E-01   -0.12944E-01  3932   0.145E+00    0.112E+00
DAV:   6    -0.232903315588E+03    0.22709E-01   -0.71414E-02  5168   0.348E+00    0.416E-01
DAV:   7    -0.232903362351E+03   -0.46764E-04   -0.13769E-02  4644   0.767E-01    0.216E-01
DAV:   8    -0.232902113963E+03    0.12484E-02   -0.69457E-03  4796   0.649E-01    0.471E-02
DAV:   9    -0.232902163488E+03   -0.49525E-04   -0.10045E-03  4308   0.123E-01    0.377E-02
DAV:  10    -0.232902137418E+03    0.26069E-04   -0.10460E-04  5052   0.957E-02    0.137E-02
DAV:  11    -0.232902133427E+03    0.39911E-05   -0.30509E-05  3956   0.326E-02
   1 F= -.23290213E+03 E0= -.23290213E+03  d E =-.446111E-19

S134, as DFT relaxed it:
P1; a 3.640, b 9.281, c 32.752, α 93.0, β 92.6, γ 92.9
Ti 0.221 0.869 0.715
Ti 0.741 0.174 0.760
Ti 0.449 0.300 0.070
Si 0.300 0.413 0.867
Si 0.343 0.713 0.899
Si 0.141 0.094 0.569
Si 0.075 0.683 0.413
Si 0.165 0.408 0.552
Si 0.090 0.332 0.358
Si 0.541 0.743 0.228
Si 0.575 0.053 0.214
Si 0.795 0.001 0.028
Pb 0.672 0.534 0.683
Pb 0.621 0.026 0.431
Pb 0.012 0.645 0.091
Se 0.239 0.016 0.788
Se 0.271 0.618 0.834
Se 0.868 0.863 0.913
Se 0.713 0.731 0.749
Se 0.183 0.732 0.648
Se 0.255 0.358 0.751
Se 0.717 0.053 0.691
Se 0.370 0.504 0.933
Se 0.775 0.260 0.852
Se 0.106 0.807 0.472
Se 0.158 0.205 0.508
Se 0.680 0.556 0.541
Se 0.086 0.442 0.422
Se 0.583 0.398 0.319
Se 0.096 0.094 0.364
Se 0.566 0.757 0.373
Se 0.150 0.296 0.612
Se 0.626 0.944 0.577
Se 0.513 0.437 0.133
Se 0.553 0.855 0.168
Se 0.091 0.203 0.205
Se 0.907 0.108 0.092
Se 0.310 0.110 0.996
Se 0.596 0.772 0.024
Se 0.936 0.420 0.031
Se 0.563 0.939 0.273
Se 0.025 0.592 0.236
Ti has 5 or 6 Se at 2.34–2.74 Å; Si has 4 Se at 2.20–2.40 Å; Pb has 4 to 7 Se at 2.76–3.50 Å.

The relaxation of S134 on the coarser k-mesh, printed by the script:
step   energy/eV  volume/Å³  force/(eV/Å)  pressure/GPa  cycles
   1  -697.85666   1073.642        0.2965         1.155      13
   2  -697.90111   1093.387         0.296         0.769      14
   3  -697.98335   1100.779        0.0525         0.072      12
   4  -697.98696   1102.429        0.0267         0.012      12

VASP's OSZICAR for S134, on the final 6×3×1 k-mesh:
       N       E                     dE             d eps       ncg     rms          rms(c)
DAV:   1    -0.698697895441E+03   -0.69870E+03   -0.73183E+00  5680   0.142E+01    0.490E+00
DAV:   2    -0.699086354640E+03   -0.38846E+00   -0.12973E+01  6184   0.211E+01    0.638E+00
DAV:   3    -0.698334225943E+03    0.75213E+00   -0.33579E+00  6152   0.102E+01    0.326E+00
DAV:   4    -0.698304460100E+03    0.29766E-01   -0.36274E-01  6592   0.332E+00    0.270E+00
DAV:   5    -0.698289636007E+03    0.14824E-01   -0.55177E-02  6444   0.148E+00    0.178E+00
DAV:   6    -0.698283682344E+03    0.59537E-02   -0.59795E-02  6464   0.185E+00    0.316E-01
DAV:   7    -0.698289594853E+03   -0.59125E-02   -0.87460E-02  5676   0.970E-01    0.263E-01
DAV:   8    -0.698288610797E+03    0.98406E-03   -0.81959E-03  6816   0.432E-01    0.177E-01
DAV:   9    -0.698288268981E+03    0.34182E-03   -0.14728E-03  5820   0.131E-01    0.122E-01
DAV:  10    -0.698288032499E+03    0.23648E-03   -0.73429E-04  6432   0.138E-01    0.468E-02
DAV:  11    -0.698287994245E+03    0.38254E-04   -0.27569E-04  6096   0.758E-02    0.150E-02
DAV:  12    -0.698288010490E+03   -0.16245E-04   -0.14309E-04  5552   0.339E-02    0.721E-03
DAV:  13    -0.698288010064E+03    0.42612E-06   -0.61827E-06  2960   0.190E-02
   1 F= -.69828801E+03 E0= -.69828801E+03  d E =-.110634E-26

S1874, as DFT relaxed it:
R3m; a 3.544, b 3.544, c 90.938, α 90.0, β 90.0, γ 120.0
Ti 3a 0.000 0.000 0.200
Si 3a 0.333 0.667 0.268
Si 3a 0.667 0.333 0.132
Si 3a 0.333 0.667 0.064
Pb 3a 0.000 0.000 0.005
Se 3a 0.667 0.333 0.080
Se 3a 0.000 0.000 0.147
Se 3a 0.333 0.667 0.217
Se 3a 0.667 0.333 0.284
Se 3a 0.000 0.000 0.049
Se 3a 0.333 0.667 0.116
Se 3a 0.667 0.333 0.183
Se 3a 0.000 0.000 0.253
Se 3a 0.333 0.667 0.319
Ti has 6 Se at 2.55 Å; Si has 6 Se at 2.48–2.49 Å; Pb has 3 Se at 2.72 Å.

The relaxation of S1874 on the coarser k-mesh, printed by the script:
step   energy/eV  volume/Å³  force/(eV/Å)  pressure/GPa  cycles
   1   -231.6147    319.961        0.3001         1.757      66
   2   -231.6402    326.393        0.3107         1.083      15
   3  -231.66234    329.716        0.0178          0.07      15

VASP's OSZICAR for S1874, on the final 11×11×1 k-mesh:
       N       E                     dE             d eps       ncg     rms          rms(c)
DAV:   1    -0.249144873772E+03   -0.24914E+03   -0.48724E+01  7720   0.268E+01    0.347E+01
DAV:   2    -0.285242020622E+03   -0.36097E+02   -0.61185E+02  8960   0.325E+02    0.286E+01
DAV:   3    -0.250485101651E+03    0.34757E+02   -0.73547E+01  8062   0.325E+01    0.194E+01
DAV:   4    -0.244664772916E+03    0.58203E+01   -0.14022E+01  7776   0.157E+01    0.163E+01
DAV:   5    -0.235365738615E+03    0.92990E+01   -0.11674E+01  8592   0.160E+01    0.102E+01
DAV:   6    -0.232085491730E+03    0.32802E+01   -0.74021E+00  8584   0.160E+01    0.415E+00
DAV:   7    -0.232425829339E+03   -0.34034E+00   -0.95715E-01  8326   0.535E+00    0.498E+00
DAV:   8    -0.231684779432E+03    0.74105E+00   -0.11495E+00  8024   0.110E+01    0.957E-01
DAV:   9    -0.231700543413E+03   -0.15764E-01   -0.39869E-01  7718   0.277E+00    0.408E-01
DAV:  10    -0.231699374114E+03    0.11693E-02   -0.25563E-02  8048   0.115E+00    0.321E-01
DAV:  11    -0.231694593918E+03    0.47802E-02   -0.46054E-03  7156   0.420E-01    0.204E-01
DAV:  12    -0.231694533179E+03    0.60739E-04   -0.75660E-03  8074   0.949E-01    0.334E-01
DAV:  13    -0.231693856242E+03    0.67694E-03   -0.16375E-03  6742   0.171E-01    0.308E-01
DAV:  14    -0.231693582856E+03    0.27339E-03   -0.77927E-05  8348   0.760E-02    0.284E-01
DAV:  15    -0.231691388646E+03    0.21942E-02   -0.11119E-03  7792   0.317E-01    0.154E-01
DAV:  16    -0.231690215259E+03    0.11734E-02   -0.31384E-03  8426   0.479E-01    0.130E-01
DAV:  17    -0.231690257058E+03   -0.41799E-04   -0.12683E-03  6724   0.130E-01    0.125E-01
DAV:  18    -0.231690471383E+03   -0.21433E-03   -0.31642E-04  8490   0.117E-01    0.160E-01
DAV:  19    -0.231690295092E+03    0.17629E-03   -0.28275E-04  7030   0.125E-01    0.116E-01
DAV:  20    -0.231690111512E+03    0.18358E-03   -0.42804E-04  8136   0.207E-01    0.558E-02
DAV:  21    -0.231690056968E+03    0.54544E-04   -0.24779E-04  8100   0.123E-01    0.431E-02
DAV:  22    -0.231690029724E+03    0.27244E-04   -0.52573E-05  7602   0.558E-02    0.232E-02
DAV:  23    -0.231690027904E+03    0.18201E-05   -0.24720E-05  5630   0.214E-02
   1 F= -.23169003E+03 E0= -.23168638E+03  d E =-.729078E-02
